# Powder patterns and thermal motion: PoGeO3, polymorph S49

DFT here is VASP in r²SCAN+rVV10.

The nominal charges in PoGeO3 are Po +2, Ge +4 and O -2.

Conventional cell of polymorph S49 at 300 K, from DFT's static cell and PET-MAD's expansion by zero-point and thermal motion together
| Space group | a (Å) | b | c | α (°) | β | γ |
| --- | --- | --- | --- | --- | --- | --- |
| P1 | 5.055 | 8.919 | 13.597 | 104.1 | 99.6 | 90.3 |

Its highest X-ray peaks from 2θ = 3.1° to 70°, simulated for a wavelength of 1.5406 Å and lines 0.12° wide, each given by the reflection that adds the most at its top
| h k l | d (Å) | 2θ (°) | Peak's height (highest = 100) |
| --- | --- | --- | --- |
| 0 0 2 | 6.493 | 13.63 | 84 |
| 1 −2 1 | 3.298 | 27.01 | 58 |
| 1 2 −2 | 3.267 | 27.28 | 47 |
| 0 0 4 | 3.246 | 27.45 | 77 |
| −1 2 1 | 3.181 | 28.03 | 100 |
| 2 0 −2 | 2.472 | 36.31 | 51 |

Mean square displacements in S49 at 300 K, in PET-MAD (Å²)
| O | Ge | Po |
| --- | --- | --- |
| 0.0094 | 0.0052 | 0.0067 |

Limits and warnings
Texture, absorption, anomalous scattering and diffuse scattering are left out.
The peaks' angles have no error bar, since PET-MAD's relaxed structure is too far from DFT's for their lines to be compared.
For these phonons DFT's structure of S49 was relaxed afresh in PET-MAD, which changed it by 1.7% in volume and up to 0.55 Å in an atom's place. Only the thermal motion and expansion come from the result, which can differ from the search's structure too.
No separate long-range electric term is added to the phonons, so the splitting of longitudinal from transverse optical modes is missing at Γ and rough near it.
No neutron scattering length is tabulated for Po in pymatgen, so there is no neutron pattern.

Potential
The potential here is PET-MAD (pet-mad-s v1.6.0), an open one that learned r²SCAN and covers these elements. It has no spin–orbit coupling, and no bar covers that. Po is given a mass of 208.98, and the heat and damage of radioactive decay are left out.
